# Thermal expansion and heat capacity: Sn4B6Pb5O18, polymorph S98

The nominal charges in Sn4B6Pb5O18 are Sn +2, B +3, Pb +2 and O -2.

The phonons here are calculated in the learned interatomic potential that was used for the structure search.

## Polymorph S98

The structure (P1, 33 atoms) was taken from DFT and relaxed again in the learned potential, since phonons need a structure at rest in the forces that are used. Its volume went from 15.984 to 16.136 Å³ per atom, a change of 1.0%, and the furthest that an atom moved within the cell was 0.189 Å. The conventional cell is then a = 5.002, b = 8.536 and c = 13.332 Å, with α = 78.3°, β = 79.5° and γ = 74.6°.

The force constants come from moving each of the 33 atoms of the primitive cell by ±0.02 Å along three axes, in a supercell of 2508 atoms. On a mesh of 14×8×4 wave vectors, which avoids Γ, the frequencies reach 41.45 THz and average 13.16 THz. The lowest is 0.03 THz, so none on this mesh is imaginary.

The softest interpolated modes were calculated again in supercells that hold their wave vectors, which are given in the conventional cell's reciprocal axes.

| q | Atoms in the supercell | Lowest mode as interpolated (THz) | Calculated directly (THz) |
| --- | --- | --- | --- |
| (0, −1/7, −1/7) | 231 | 0.16i | 0.18 |
| (0, 1/8, 1/8) | 264 | 0.16i | 0.17 |

The harmonic modes give the following.

| T (K) | Heat capacity at a fixed cell (J/(K mol of atoms)) | Vibrational entropy (J/(K mol of atoms)) |
| --- | --- | --- |
| 50 | 6.14 | 4.52 |
| 100 | 10.10 | 10.13 |
| 150 | 12.63 | 14.74 |
| 200 | 14.56 | 18.64 |
| 250 | 16.12 | 22.07 |
| 300 | 17.42 | 25.13 |
| 350 | 18.49 | 27.89 |
| 400 | 19.39 | 30.42 |
| 450 | 20.14 | 32.75 |
| 500 | 20.77 | 34.91 |
| 600 | 21.73 | 38.78 |
| 700 | 22.42 | 42.19 |
| 800 | 22.92 | 45.22 |
| 900 | 23.29 | 47.94 |
| 1000 | 23.57 | 50.41 |

As a test, six supercells were drawn from the harmonic phonons' own distribution of displacements, with zero-point motion. This is the rms force that the harmonic constants miss in them, as a share of the whole, at the first of 100, 300 and 600 K where it passes 40%. The test's supercell is smaller than the phonons', and has harmonic constants of its own. A large share need not shift an element's mean frequency much.

| T (K) | All atoms of S98 | B | O | Sn | Pb |
| --- | --- | --- | --- | --- | --- |
| 300 | 40% | 29% | 46% | 36% | 41% |
| 600 | 61% | 42% | 69% | 49% | 52% |

Polymorph S98's thermal expansion couldn't be calculated. It has atoms that moved by 0.36 Å under one sign of the xz strain and 0.03 Å under the other, and so fell into another minimum, which spoils the derivatives with strain. With the force constants interpolated between the supercell's own wave vectors, S98 has imaginary modes down to 0.16i THz, which are left out of any sum that meets them. At q = (0, 1/8, 1/8) in the conventional cell's reciprocal axes, interpolation gives 0.16i THz, and a supercell that holds that wave vector gives 0.17 THz. So that mode is an artefact of the interpolation. In S98 61% of the rms force at 600 K isn't harmonic, so its values at that temperature and above are rough. For O in S98 46% of the rms force isn't harmonic at 300 K, so that element's motion is rough from there. No separate long-range electric term is added to the phonons, so the splitting of longitudinal from transverse optical modes is missing at Γ and rough near it. Values above room temperature assume that the phase survives.
